# More states and competing phases in DFT: TlAgAs3AuO9

DFT here is VASP in r²SCAN+rVV10.

S40, as DFT relaxed it:
C2/m; a 14.675, b 8.460, c 12.630, α 90.0, β 98.2, γ 90.0
Tl 4i 0.544 0.500 0.736
Tl 4i 0.791 0.000 0.761
Ag 4i 0.749 0.500 0.752
Ag 4i 0.585 0.000 0.750
As 4h 0.000 0.668 0.500
As 4g 0.000 0.837 0.000
As 8j 0.831 0.669 0.000
As 8j 0.831 0.167 0.500
Au 8j 0.918 0.685 0.751
O 8j 0.761 0.688 0.418
O 8j 0.907 0.688 0.588
O 4i 0.719 0.000 0.080
O 4i 0.947 0.500 0.421
O 8j 0.927 0.313 0.914
O 8j 0.907 0.807 0.078
O 8j 0.759 0.193 0.916
O 4i 0.717 0.500 0.584
O 4i 0.950 0.000 0.917
O 4i 0.883 0.000 0.580
O 4i 0.617 0.000 0.920
O 8j 0.925 0.805 0.421
Tl has 6 O at 2.64–2.86 Å; Ag has 2 O at 2.10–2.15 Å; As has 6 O at 1.80–1.91 Å; Au has 2 O at 2.04 Å.

The relaxation of S40 on the coarser k-mesh, printed by the script:
step   energy/eV  volume/Å³  force/(eV/Å)  pressure/GPa  cycles
   1  -926.98765    763.433        0.4091         3.259       9
   2  -927.16379    774.528        0.0507         0.291      13
   3  -927.16578    776.079        0.0054         0.004      13

VASP's OSZICAR for S40, on the final 3×3×2 k-mesh:
       N       E                     dE             d eps       ncg     rms          rms(c)
DAV:   1    -0.927107460106E+03   -0.92711E+03   -0.12784E+01  8190   0.176E+01    0.652E+00
DAV:   2    -0.927155410136E+03   -0.47950E-01   -0.15338E+00 10320   0.616E+00    0.538E+00
DAV:   3    -0.927154576930E+03    0.83321E-03   -0.23096E-01 10440   0.291E+00    0.125E+00
DAV:   4    -0.927144900234E+03    0.96767E-02   -0.61842E-02  9345   0.193E+00    0.197E-01
DAV:   5    -0.927146078623E+03   -0.11784E-02   -0.13579E-02 10245   0.512E-01    0.907E-02
DAV:   6    -0.927146167621E+03   -0.88998E-04   -0.11524E-03 10320   0.247E-01    0.715E-02
DAV:   7    -0.927146200028E+03   -0.32406E-04   -0.27541E-04  8385   0.969E-02    0.181E-02
DAV:   8    -0.927146210249E+03   -0.10222E-04   -0.71204E-05  5685   0.604E-02
   1 F= -.92714621E+03 E0= -.92714621E+03  d E =-.182901E-95

S41, as DFT relaxed it:
C2/m; a 14.662, b 8.457, c 7.060, α 90.0, β 117.5, γ 90.0
Tl 4i 0.878 0.000 0.525
Ag 4i 0.667 0.000 0.494
As 8j 0.670 0.667 0.001
As 4g 0.000 0.668 0.000
Au 4h 0.000 0.314 0.500
O 8j 0.899 0.805 0.842
O 4i 0.908 0.000 0.159
O 8j 0.765 0.812 0.163
O 4i 0.745 0.500 0.170
O 4i 0.921 0.500 0.844
O 8j 0.935 0.688 0.175
Tl has 6 O at 2.68–2.89 Å; Ag has 2 O at 2.11–2.13 Å; As has 6 O at 1.80–1.91 Å; Au has 2 O at 2.04 Å.

The relaxation of S41 on the coarser k-mesh, printed by the script:
step   energy/eV  volume/Å³  force/(eV/Å)  pressure/GPa  cycles
   1  -463.47505    381.919         0.414         3.282      10
   2  -463.56305    387.563         0.042         0.239      13
   3  -463.56374    388.155         0.014          0.07      13

VASP's OSZICAR for S41, on the final 4×4×4 k-mesh:
       N       E                     dE             d eps       ncg     rms          rms(c)
DAV:   1    -0.463539218973E+03   -0.46354E+03   -0.66645E+00 12896   0.192E+01    0.703E+00
DAV:   2    -0.463571103141E+03   -0.31884E-01   -0.64302E-01 15056   0.554E+00    0.432E+00
DAV:   3    -0.463570564331E+03    0.53881E-03   -0.10295E-01 16496   0.224E+00    0.612E-01
DAV:   4    -0.463567888150E+03    0.26762E-02   -0.13502E-02 12624   0.105E+00    0.234E-01
DAV:   5    -0.463567813843E+03    0.74307E-04   -0.56054E-03 17368   0.394E-01    0.802E-02
DAV:   6    -0.463567889478E+03   -0.75635E-04   -0.56292E-04 14616   0.149E-01    0.452E-02
DAV:   7    -0.463567920888E+03   -0.31410E-04   -0.84839E-05 11648   0.630E-02    0.133E-02
DAV:   8    -0.463567927014E+03   -0.61259E-05   -0.10779E-05  7064   0.317E-02
   1 F= -.46356793E+03 E0= -.46356793E+03  d E =-.492221-113

S59, as DFT relaxed it:
P1; a 8.461, b 8.478, c 12.764, α 100.6, β 90.0, γ 119.9
Tl 0.866 0.734 0.239
Tl 0.130 0.260 0.262
Tl 0.867 0.733 0.737
Tl 0.131 0.261 0.763
Ag 0.331 0.663 0.751
Ag 0.666 0.333 0.748
Ag 0.325 0.662 0.251
Ag 0.673 0.998 0.249
As 0.504 0.671 0.500
As 0.500 0.342 0.496
As 0.166 0.006 0.501
As 0.165 0.670 0.501
As 0.834 0.327 0.001
As 0.839 0.009 0.502
As 0.498 0.655 0.000
As 0.493 0.328 0.000
As 0.158 0.989 0.999
As 0.158 0.654 0.002
As 0.842 0.341 0.498
As 0.828 0.986 0.998
Au 0.314 0.997 0.249
Au 0.315 0.999 0.751
Au 0.683 0.999 0.751
Au 0.667 0.334 0.248
O 0.309 0.618 0.581
O 0.363 0.728 0.421
O 0.596 0.575 0.581
O 0.644 0.914 0.588
O 0.079 0.773 0.423
O 0.018 0.421 0.917
O 0.978 0.958 0.585
O 0.027 0.055 0.418
O 0.269 0.914 0.588
O 0.314 0.241 0.577
O 0.740 0.102 0.417
O 0.693 0.776 0.422
O 0.645 0.291 0.576
O 0.697 0.393 0.413
O 0.930 0.243 0.582
O 0.972 0.559 0.086
O 0.409 0.438 0.414
O 0.359 0.097 0.412
O 0.302 0.602 0.082
O 0.353 0.707 0.921
O 0.587 0.559 0.084
O 0.635 0.894 0.082
O 0.071 0.756 0.922
O 0.029 0.438 0.416
O 0.970 0.941 0.082
O 0.019 0.038 0.915
O 0.261 0.898 0.087
O 0.303 0.223 0.078
O 0.728 0.083 0.913
O 0.685 0.753 0.918
O 0.636 0.272 0.084
O 0.688 0.376 0.921
O 0.917 0.220 0.078
O 0.978 0.575 0.583
O 0.403 0.421 0.916
O 0.355 0.083 0.914
Tl has 6 O at 2.62–2.91 Å; Ag has 2 O at 2.11–2.16 Å; As has 6 O at 1.80–1.91 Å; Au has 2 O at 2.04–2.06 Å.

The relaxation of S59 on the coarser k-mesh, printed by the script:
step   energy/eV  volume/Å³  force/(eV/Å)  pressure/GPa  cycles
   1  -926.87211    762.661        0.4457         3.298      10
   2   -927.0497    774.064        0.0456         0.273      13
   3   -927.0509     775.51        0.0156        -0.017      15

VASP's OSZICAR for S59, on the final 3×3×2 k-mesh:
       N       E                     dE             d eps       ncg     rms          rms(c)
DAV:   1    -0.927046547034E+03   -0.92705E+03   -0.12801E+01 10140   0.176E+01    0.685E+00
DAV:   2    -0.927096878330E+03   -0.50331E-01   -0.14607E+00 12840   0.607E+00    0.530E+00
DAV:   3    -0.927106108498E+03   -0.92302E-02   -0.31429E-01 13155   0.378E+00    0.109E+00
DAV:   4    -0.927085162625E+03    0.20946E-01   -0.97462E-02 11700   0.276E+00    0.165E-01
DAV:   5    -0.927087725393E+03   -0.25628E-02   -0.26821E-02 13215   0.733E-01    0.106E-01
DAV:   6    -0.927087878512E+03   -0.15312E-03   -0.24181E-03 11745   0.410E-01    0.929E-02
DAV:   7    -0.927087974717E+03   -0.96206E-04   -0.10320E-03 10815   0.228E-01    0.296E-02
DAV:   8    -0.927088015284E+03   -0.40567E-04   -0.38882E-04  9045   0.119E-01    0.103E-02
DAV:   9    -0.927088023971E+03   -0.86865E-05   -0.12206E-04  6555   0.769E-02
   1 F= -.92708802E+03 E0= -.92708802E+03  d E =-.901807E-13

S121, as DFT relaxed it:
P1; a 7.172, b 8.451, c 8.455, α 119.9, β 90.1, γ 114.9
Tl 0.765 0.244 0.623
Tl 0.236 0.761 0.383
Ag 0.845 0.334 0.163
Ag 0.501 0.999 0.175
As 0.000 0.997 0.172
As 0.331 0.338 0.499
As 0.336 0.340 0.839
As 0.666 0.660 0.163
As 0.661 0.658 0.495
As 0.001 0.996 0.829
Au 0.502 0.999 0.815
Au 0.158 0.663 0.832
O 0.621 0.461 0.543
O 0.334 0.185 0.593
O 0.003 0.153 0.077
O 0.708 0.870 0.124
O 0.293 0.125 0.254
O 0.041 0.207 0.409
O 0.957 0.790 0.205
O 0.674 0.500 0.250
O 0.320 0.501 0.751
O 0.046 0.206 0.800
O 0.625 0.462 0.918
O 0.375 0.538 0.082
O 0.299 0.123 0.872
O 0.000 0.832 0.917
O 0.663 0.818 0.409
O 0.371 0.537 0.454
O 0.952 0.790 0.590
O 0.702 0.873 0.748
Tl has 6 O at 2.67–2.90 Å; Ag has 2 O at 2.11–2.12 Å; As has 6 O at 1.79–1.90 Å; Au has 2 O at 2.03–2.06 Å.

The relaxation of S121 on the coarser k-mesh, printed by the script:
step   energy/eV  volume/Å³  force/(eV/Å)  pressure/GPa  cycles
   1  -463.38418    381.313        0.4163         3.308      10
   2  -463.47327        387        0.0397         0.281      13
   3  -463.47409    387.775        0.0056         0.044      13

VASP's OSZICAR for S121, on the final 4×4×4 k-mesh:
       N       E                     dE             d eps       ncg     rms          rms(c)
DAV:   1    -0.463465015316E+03   -0.46347E+03   -0.69280E+00 19712   0.219E+01    0.562E+00
DAV:   2    -0.463478297569E+03   -0.13282E-01   -0.10675E+00 21832   0.109E+01    0.439E+00
DAV:   3    -0.463482140168E+03   -0.38426E-02   -0.17524E-01 23464   0.340E+00    0.178E+00
DAV:   4    -0.463483768477E+03   -0.16283E-02   -0.27437E-02 19472   0.241E+00    0.197E-01
DAV:   5    -0.463484713762E+03   -0.94529E-03   -0.13861E-02 20264   0.121E+00    0.850E-02
DAV:   6    -0.463485432445E+03   -0.71868E-03   -0.73899E-03 23624   0.542E-01    0.418E-02
DAV:   7    -0.463485522622E+03   -0.90177E-04   -0.82836E-04 19520   0.303E-01    0.199E-02
DAV:   8    -0.463485576991E+03   -0.54369E-04   -0.50657E-04 18648   0.173E-01    0.876E-03
DAV:   9    -0.463485595166E+03   -0.18175E-04   -0.15598E-04 12064   0.723E-02    0.763E-03
DAV:  10    -0.463485599310E+03   -0.41436E-05   -0.41070E-05 11304   0.562E-02
   1 F= -.46348560E+03 E0= -.46348560E+03  d E =-.796066E-37

S65, as DFT relaxed it:
P1; a 8.423, b 8.430, c 13.199, α 83.2, β 80.4, γ 60.0
Tl 0.984 0.275 0.936
Tl 0.380 0.573 0.936
Tl 0.347 0.071 0.064
Tl 0.954 0.763 0.062
Ag 0.680 0.930 0.917
Ag 0.448 0.598 0.512
Ag 0.218 0.076 0.487
Ag 0.656 0.407 0.080
As 0.380 0.952 0.733
As 0.052 0.950 0.734
As 0.057 0.609 0.735
As 0.717 0.610 0.731
As 0.722 0.278 0.728
As 0.382 0.278 0.730
As 0.283 0.396 0.266
As 0.945 0.393 0.270
As 0.951 0.064 0.266
As 0.610 0.066 0.266
As 0.615 0.721 0.268
As 0.285 0.723 0.264
Au 0.641 0.837 0.500
Au 0.027 0.836 0.500
Au 0.009 0.488 0.502
Au 0.659 0.186 0.496
O 0.495 0.737 0.810
O 0.160 0.020 0.816
O 0.614 0.829 0.654
O 0.316 0.160 0.653
O 0.448 0.067 0.810
O 0.276 0.872 0.654
O 0.162 0.399 0.815
O 0.831 0.680 0.810
O 0.277 0.493 0.654
O 0.983 0.826 0.656
O 0.114 0.735 0.812
O 0.949 0.525 0.656
O 0.828 0.069 0.812
O 0.498 0.347 0.806
O 0.947 0.158 0.653
O 0.653 0.494 0.651
O 0.772 0.403 0.812
O 0.613 0.198 0.650
O 0.388 0.181 0.344
O 0.055 0.473 0.347
O 0.503 0.270 0.182
O 0.213 0.609 0.185
O 0.350 0.513 0.342
O 0.168 0.324 0.189
O 0.054 0.846 0.344
O 0.718 0.150 0.343
O 0.172 0.938 0.186
O 0.889 0.273 0.187
O 0.015 0.178 0.347
O 0.837 0.991 0.191
O 0.720 0.512 0.347
O 0.390 0.801 0.345
O 0.839 0.604 0.190
O 0.562 0.933 0.188
O 0.683 0.846 0.345
O 0.505 0.658 0.182
Tl has 3 O at 2.39–2.68 Å; Ag has 3 or 6 O at 2.31–2.80 Å; As has 6 O at 1.81–1.89 Å; Au has 2 O at 2.01–2.03 Å.

The relaxation of S65 on the coarser k-mesh, printed by the script:
step   energy/eV  volume/Å³  force/(eV/Å)  pressure/GPa  cycles
   1  -926.34668    790.425        0.4901          3.25      10
   2  -926.56291    798.306        0.0882         0.301      14
   3  -926.56746    799.947        0.0318        -0.023      13

VASP's OSZICAR for S65, on the final 3×3×2 k-mesh:
       N       E                     dE             d eps       ncg     rms          rms(c)
DAV:   1    -0.926539513036E+03   -0.92654E+03   -0.12999E+01 10680   0.179E+01    0.662E+00
DAV:   2    -0.926555576679E+03   -0.16064E-01   -0.15103E+00 12675   0.755E+00    0.506E+00
DAV:   3    -0.926556476613E+03   -0.89993E-03   -0.28813E-01 13050   0.406E+00    0.139E+00
DAV:   4    -0.926546303929E+03    0.10173E-01   -0.84598E-02 11550   0.263E+00    0.176E-01
DAV:   5    -0.926549052305E+03   -0.27484E-02   -0.29751E-02 11595   0.942E-01    0.116E-01
DAV:   6    -0.926549592553E+03   -0.54025E-03   -0.64798E-03 10875   0.599E-01    0.648E-02
DAV:   7    -0.926549916019E+03   -0.32347E-03   -0.33955E-03 10365   0.340E-01    0.372E-02
DAV:   8    -0.926550041432E+03   -0.12541E-03   -0.13689E-03  9495   0.198E-01    0.145E-02
DAV:   9    -0.926550083103E+03   -0.41671E-04   -0.54970E-04  6930   0.153E-01    0.106E-02
DAV:  10    -0.926550153346E+03   -0.70242E-04   -0.72295E-04  7275   0.689E-02    0.559E-03
DAV:  11    -0.926550157441E+03   -0.40955E-05   -0.51956E-05  6555   0.291E-02
   1 F= -.92655016E+03 E0= -.92655016E+03  d E =-.159456E-34

S117, as DFT relaxed it:
Cm; a 14.592, b 8.421, c 14.925, α 90.0, β 119.3, γ 90.0
Tl 2a 0.650 0.500 0.936
Tl 2a 0.953 0.500 0.939
Tl 2a 0.214 0.500 0.064
Tl 2a 0.514 0.500 0.061
Ag 2a 0.792 0.000 0.916
Ag 2a 0.341 0.000 0.500
Ag 2a 0.591 0.000 0.500
Ag 2a 0.376 0.000 0.084
As 4b 0.367 0.332 0.731
As 4b 0.702 0.328 0.731
As 4b 0.533 0.836 0.737
As 4b 0.136 0.332 0.268
As 4b 0.471 0.328 0.269
As 4b 0.296 0.836 0.263
Au 4b 0.476 0.696 0.500
Au 2a 0.297 0.500 0.500
Au 2a 0.643 0.500 0.500
O 4b 0.843 0.694 0.813
O 2a 0.867 0.000 0.808
O 4b 0.557 0.686 0.655
O 4b 0.724 0.815 0.653
O 4b 0.511 0.311 0.814
O 2a 0.537 0.000 0.658
O 4b 0.676 0.196 0.814
O 2a 0.702 0.500 0.807
O 4b 0.392 0.186 0.656
O 2a 0.375 0.500 0.654
O 2a 0.535 0.000 0.818
O 2a 0.710 0.500 0.655
O 4b 0.571 0.815 0.347
O 2a 0.220 0.500 0.346
O 4b 0.531 0.694 0.187
O 4b 0.197 0.311 0.185
O 4b 0.236 0.186 0.344
O 2a 0.559 0.000 0.191
O 4b 0.401 0.314 0.345
O 2a 0.555 0.500 0.345
O 4b 0.362 0.196 0.186
O 2a 0.395 0.500 0.193
O 2a 0.379 0.000 0.342
O 2a 0.217 0.000 0.182
Tl has 3 O at 2.40–2.61 Å; Ag has 3 or 6 O at 2.33–2.83 Å; As has 6 O at 1.81–1.90 Å; Au has 2 O at 2.01–2.02 Å.

The relaxation of S117 on the coarser k-mesh, printed by the script:
step   energy/eV  volume/Å³  force/(eV/Å)  pressure/GPa  cycles
   1   -926.2265    790.554        0.5353         3.226      10
   2  -926.43922    799.423        0.0647         0.306      13
   3   -926.4441    800.026        0.0286        -0.038      13

VASP's OSZICAR for S117, on the final 4×4×2 k-mesh:
       N       E                     dE             d eps       ncg     rms          rms(c)
DAV:   1    -0.926429790124E+03   -0.92643E+03   -0.13074E+01 18075   0.174E+01    0.648E+00
DAV:   2    -0.926446398263E+03   -0.16608E-01   -0.14043E+00 21780   0.640E+00    0.499E+00
DAV:   3    -0.926448011677E+03   -0.16134E-02   -0.28805E-01 22680   0.345E+00    0.131E+00
DAV:   4    -0.926434486368E+03    0.13525E-01   -0.85743E-02 19590   0.225E+00    0.162E-01
DAV:   5    -0.926436306531E+03   -0.18202E-02   -0.20746E-02 19560   0.754E-01    0.110E-01
DAV:   6    -0.926436657486E+03   -0.35095E-03   -0.43004E-03 21450   0.465E-01    0.656E-02
DAV:   7    -0.926436751797E+03   -0.94311E-04   -0.11436E-03 15885   0.316E-01    0.381E-02
DAV:   8    -0.926436904840E+03   -0.15304E-03   -0.16410E-03 15975   0.159E-01    0.125E-02
DAV:   9    -0.926436922437E+03   -0.17598E-04   -0.25761E-04 11685   0.902E-02    0.109E-02
DAV:  10    -0.926436941028E+03   -0.18590E-04   -0.20824E-04 11535   0.494E-02    0.478E-03
DAV:  11    -0.926436943032E+03   -0.20039E-05   -0.45030E-05 10530   0.278E-02
   1 F= -.92643694E+03 E0= -.92643694E+03  d E =-.382215E-63

TlAs3O8, as DFT relaxed it:
P-3; a 4.767, b 4.767, c 8.644, α 90.0, β 90.0, γ 120.0
Tl 1a 0.000 0.000 0.000
As 1b 0.000 0.000 0.500
As 2d 0.667 0.333 0.306
O 2d 0.333 0.667 0.883
O 6g 0.314 0.303 0.375
Tl has 6 O at 2.93 Å; As has 4 or 6 O at 1.63–1.83 Å.

The relaxation of TlAs3O8 on the coarser k-mesh, printed by the script:
step   energy/eV  volume/Å³  force/(eV/Å)  pressure/GPa  cycles
   1  -156.62377    177.384        0.0725        -0.732       8
   2  -156.64449    173.856        0.0828         -0.02      11
   3  -156.65694    169.907        0.0833         0.366      11
   4  -156.65798    169.663        0.0248         0.119      10
   5  -156.65823    170.087         0.005        -0.009      11

VASP's OSZICAR for TlAs3O8, on the final 6×6×3 k-mesh:
       N       E                     dE             d eps       ncg     rms          rms(c)
DAV:   1    -0.156674109197E+03   -0.15667E+03   -0.24629E+00  3856   0.185E+01    0.178E+00
DAV:   2    -0.156655821050E+03    0.18288E-01   -0.31293E-01  4264   0.695E+00    0.729E-01
DAV:   3    -0.156658217848E+03   -0.23968E-02   -0.53691E-02  4808   0.180E+00    0.403E-01
DAV:   4    -0.156658061263E+03    0.15659E-03   -0.36753E-03  5040   0.642E-01    0.114E-01
DAV:   5    -0.156657969049E+03    0.92214E-04   -0.57839E-04  4872   0.289E-01    0.303E-02
DAV:   6    -0.156657976862E+03   -0.78131E-05   -0.14042E-04  4424   0.115E-01    0.151E-02
DAV:   7    -0.156657978588E+03   -0.17258E-05   -0.21072E-05  3944   0.444E-02
   1 F= -.15665798E+03 E0= -.15665798E+03  d E =-.164022E-52

AgAs3O8, as DFT relaxed it:
C2/m; a 7.807, b 5.267, c 7.263, α 90.0, β 92.3, γ 90.0
Ag 2a 0.000 0.000 0.000
As 4i 0.637 0.000 0.286
As 2c 0.000 0.000 0.500
O 4i 0.709 0.000 0.080
O 8j 0.504 0.741 0.316
O 4i 0.769 0.000 0.481
Ag has 6 O at 2.36–2.62 Å; As has 4 or 6 O at 1.62–1.84 Å.

The relaxation of AgAs3O8 on the coarser k-mesh, printed by the script:
step   energy/eV  volume/Å³  force/(eV/Å)  pressure/GPa  cycles
   1  -121.05706    156.719        0.2001        -1.062       8
   2  -121.07652    153.595        0.1973          -0.2      11
   3  -121.09425    148.946        0.0996         0.628      11
   4   -121.0964    149.233        0.0351         0.174      10
   5  -121.09715    149.229        0.0112         0.031      10

VASP's OSZICAR for AgAs3O8, on the final 5×5×3 k-mesh:
       N       E                     dE             d eps       ncg     rms          rms(c)
DAV:   1    -0.121106040080E+03   -0.12111E+03   -0.27233E+00  4556   0.170E+01    0.176E+00
DAV:   2    -0.121099216284E+03    0.68238E-02   -0.24120E-01  5056   0.523E+00    0.882E-01
DAV:   3    -0.121098445030E+03    0.77125E-03   -0.26279E-02  5492   0.143E+00    0.351E-01
DAV:   4    -0.121098163658E+03    0.28137E-03   -0.27693E-03  5864   0.652E-01    0.117E-01
DAV:   5    -0.121098127149E+03    0.36509E-04   -0.36906E-04  5334   0.175E-01    0.237E-02
DAV:   6    -0.121098137117E+03   -0.99680E-05   -0.39446E-05  4816   0.667E-02    0.103E-02
DAV:   7    -0.121098136155E+03    0.96202E-06   -0.40445E-06  2672   0.300E-02
   1 F= -.12109814E+03 E0= -.12109814E+03  d E =-.381777E-27

AgAs2O6, as DFT relaxed it:
P-31m; a 4.855, b 4.855, c 4.781, α 90.0, β 90.0, γ 120.0
Ag 1a 0.000 0.000 0.000
As 2d 0.667 0.333 0.500
O 6k 0.375 0.000 0.287
Ag has 6 O at 2.28 Å; As has 6 O at 1.83 Å.

The relaxation of AgAs2O6 on the coarser k-mesh, printed by the script:
step  energy/eV  volume/Å³  force/(eV/Å)  pressure/GPa  cycles
   1  -91.75941    100.235        0.1723        -2.241      18
   2  -91.79137     97.362        0.0239          0.34      14
   3  -91.79179     97.617        0.0046         0.126      11

VASP's OSZICAR for AgAs2O6, on the final 8×8×7 k-mesh:
       N       E                     dE             d eps       ncg     rms          rms(c)
DAV:   1     0.160846956119E+04    0.16085E+04   -0.39343E+04 20756   0.643E+03
DAV:   2     0.260443650782E+03   -0.13480E+04   -0.12258E+04 13992   0.163E+03
DAV:   3    -0.901366807477E+02   -0.35058E+03   -0.32732E+03 16940   0.434E+02
DAV:   4    -0.126525984436E+03   -0.36389E+02   -0.35037E+02 19464   0.152E+02
DAV:   5    -0.128333010030E+03   -0.18070E+01   -0.17788E+01 19944   0.395E+01
DAV:   6    -0.128395091071E+03   -0.62081E-01   -0.61750E-01 21192   0.739E+00    0.257E+01
DAV:   7    -0.934074255750E+02    0.34988E+02   -0.38501E+01 21024   0.467E+01    0.124E+01
DAV:   8    -0.919485606767E+02    0.14589E+01   -0.31583E+00 23992   0.190E+01    0.775E+00
DAV:   9    -0.917352969381E+02    0.21326E+00   -0.10442E+00 24216   0.104E+01    0.455E+00
DAV:  10    -0.917952407031E+02   -0.59944E-01   -0.39853E-01 17412   0.785E+00    0.124E+00
DAV:  11    -0.917980895859E+02   -0.28489E-02   -0.24072E-02 21632   0.200E+00    0.740E-01
DAV:  12    -0.917996088799E+02   -0.15193E-02   -0.23811E-02 19984   0.218E+00    0.293E-01
DAV:  13    -0.917997395712E+02   -0.13069E-03   -0.42627E-03 18328   0.101E+00    0.161E-01
DAV:  14    -0.917997977490E+02   -0.58178E-04   -0.62124E-04 21640   0.331E-01    0.759E-02
DAV:  15    -0.917998639700E+02   -0.66221E-04   -0.16937E-04 17072   0.192E-01    0.312E-02
DAV:  16    -0.917998414257E+02    0.22544E-04   -0.33634E-05 18064   0.907E-02    0.139E-02
DAV:  17    -0.917998394052E+02    0.20206E-05   -0.63014E-06 12816   0.568E-02
   1 F= -.91799839E+02 E0= -.91795214E+02  d E =-.925157E-02  mag=     1.0002

TlAsO3, as DFT relaxed it:
R-3; a 4.883, b 4.883, c 22.718, α 90.0, β 90.0, γ 120.0
Tl 6c 0.000 0.000 0.618
As 6c 0.333 0.667 0.500
O 18f 0.000 0.618 0.454
Tl has 3 O at 2.49 Å; As has 6 O at 1.84 Å.

The relaxation of TlAsO3 on the coarser k-mesh, printed by the script:
step   energy/eV  volume/Å³  force/(eV/Å)  pressure/GPa  cycles
   1  -181.21375    169.632          0.05         -0.98       8
   2  -181.22983    166.248        0.0195        -0.491      11
   3  -181.24543    162.096        0.0455        -0.055      11
   4  -181.25473     158.15        0.0631           0.3      11
   5  -181.25698    155.937        0.0316         0.291      11
   6  -181.25718    156.357        0.0105          0.07      12

VASP's OSZICAR for TlAsO3, on the final 6×6×3 k-mesh:
       N       E                     dE             d eps       ncg     rms          rms(c)
DAV:   1    -0.181374594308E+03   -0.18137E+03   -0.37259E+00  6345   0.279E+01    0.255E+00
DAV:   2    -0.181262120025E+03    0.11247E+00   -0.49991E-01  7080   0.105E+01    0.902E-01
DAV:   3    -0.181260927792E+03    0.11922E-02   -0.11108E-01  7488   0.314E+00    0.359E-01
DAV:   4    -0.181260183317E+03    0.74448E-03   -0.13065E-02  6448   0.132E+00    0.190E-01
DAV:   5    -0.181259675945E+03    0.50737E-03   -0.29200E-03  7096   0.883E-01    0.333E-02
DAV:   6    -0.181259701685E+03   -0.25740E-04   -0.44445E-04  6600   0.190E-01    0.253E-02
DAV:   7    -0.181259697691E+03    0.39939E-05   -0.74993E-05  5976   0.103E-01    0.603E-03
DAV:   8    -0.181259699764E+03   -0.20726E-05   -0.63286E-06  3968   0.342E-02
   1 F= -.18125970E+03 E0= -.18125970E+03  d E =-.194644E-15

AsO2, as DFT relaxed it:
Pnma; a 8.440, b 5.246, c 7.249, α 90.0, β 90.0, γ 90.0
As 4c 0.767 0.250 0.696
As 4c 0.572 0.250 0.327
O 4c 0.406 0.250 0.444
O 4c 0.750 0.250 0.444
O 8d 0.084 0.996 0.321
As has 3 or 4 O at 1.63–1.83 Å.

The relaxation of AsO2 on the coarser k-mesh, printed by the script:
step   energy/eV  volume/Å³  force/(eV/Å)  pressure/GPa  cycles
   1  -236.99756    337.353        0.1605        -0.891       8
   2  -237.05058    330.641        0.1611         -0.53      10
   3  -237.07931    322.179        0.0963         0.115      11
   4  -237.08038    318.772        0.0937         0.156      11
   5  -237.08613    320.903        0.0138          0.07      10

VASP's OSZICAR for AsO2, on the final 5×3×3 k-mesh:
       N       E                     dE             d eps       ncg     rms          rms(c)
DAV:   1    -0.237078539085E+03   -0.23708E+03   -0.47655E+00  4016   0.161E+01    0.190E+00
DAV:   2    -0.237095582686E+03   -0.17044E-01   -0.47005E-01  3640   0.381E+00    0.102E+00
DAV:   3    -0.237093062301E+03    0.25204E-02   -0.49540E-02  5064   0.129E+00    0.377E-01
DAV:   4    -0.237092667937E+03    0.39436E-03   -0.29349E-03  5008   0.476E-01    0.127E-01
DAV:   5    -0.237092752317E+03   -0.84380E-04   -0.82867E-04  4472   0.164E-01    0.302E-02
DAV:   6    -0.237092767731E+03   -0.15414E-04   -0.54035E-05  3944   0.637E-02    0.114E-02
DAV:   7    -0.237092770900E+03   -0.31698E-05   -0.12309E-05  2432   0.223E-02
   1 F= -.23709277E+03 E0= -.23709277E+03  d E =-.420586E-32

TlAsO4, as DFT relaxed it:
I41/a (origin choice 1); a 4.900, b 4.900, c 11.619, α 90.0, β 90.0, γ 90.0
Tl 4b 0.500 0.000 0.250
As 4a 0.000 0.500 0.250
O 16f 0.750 0.158 0.673
Tl has 8 O at 2.26–2.48 Å; As has 4 O at 1.71 Å.

The relaxation of TlAsO4 on the coarser k-mesh, printed by the script:
step   energy/eV  volume/Å³  force/(eV/Å)  pressure/GPa  cycles
   1  -194.09227    140.363        0.0595        -0.484       8
   2  -194.09565     139.49        0.0042        -0.019      11

VASP's OSZICAR for TlAsO4, on the final 5×5×4 k-mesh:
       N       E                     dE             d eps       ncg     rms          rms(c)
DAV:   1    -0.194102728120E+03   -0.19410E+03   -0.32950E+00  8692   0.239E+01    0.170E+00
DAV:   2    -0.194098942901E+03    0.37852E-02   -0.25422E-01 10068   0.635E+00    0.835E-01
DAV:   3    -0.194099170458E+03   -0.22756E-03   -0.20184E-02  9406   0.166E+00    0.320E-01
DAV:   4    -0.194099243412E+03   -0.72954E-04   -0.19864E-03  9628   0.350E-01    0.667E-02
DAV:   5    -0.194099249921E+03   -0.65092E-05   -0.12255E-04  9061   0.140E-01    0.200E-02
DAV:   6    -0.194099252366E+03   -0.24447E-05   -0.29276E-05  8397   0.764E-02
   1 F= -.19409925E+03 E0= -.19409925E+03  d E =-.113046E-25

AgAu3, as DFT relaxed it:
Pm-3m; a 4.096, b 4.096, c 4.096, α 90.0, β 90.0, γ 90.0
Ag 1b 0.500 0.500 0.500
Au 3d 0.500 0.000 0.000
Ag has 12 neighbours at 2.90 Å; Au has 12 neighbours at 2.90 Å.

The relaxation of AgAu3 on the coarser k-mesh, printed by the script:
step   energy/eV  volume/Å³  force/(eV/Å)  pressure/GPa  cycles
   1  -167.15879     70.745             0        -3.004       9
   2  -167.17318     69.035             0         0.418      10
   3  -167.17316     69.239             0        -0.021      12
   4   -167.2766     69.239             0        -1.047       9
   5  -167.27827     68.722             0         0.089      11

VASP's OSZICAR for AgAu3, on the final 8×8×8 k-mesh:
       N       E                     dE             d eps       ncg     rms          rms(c)
DAV:   1    -0.167386850382E+03   -0.16739E+03   -0.17818E+00  7376   0.155E+01    0.565E+00
DAV:   2    -0.167282608382E+03    0.10424E+00   -0.45861E-01  8544   0.129E+01    0.521E+00
DAV:   3    -0.167281378045E+03    0.12303E-02   -0.44641E-02  6432   0.260E+00    0.326E+00
DAV:   4    -0.167281196080E+03    0.18196E-03   -0.68193E-03  7600   0.850E-01    0.120E-01
DAV:   5    -0.167281122075E+03    0.74005E-04   -0.65999E-04  7680   0.525E-01    0.584E-02
DAV:   6    -0.167281142271E+03   -0.20196E-04   -0.66283E-05  7968   0.996E-02    0.157E-02
DAV:   7    -0.167281150123E+03   -0.78522E-05   -0.68542E-06  5808   0.330E-02    0.333E-03
DAV:   8    -0.167281151223E+03   -0.10997E-05   -0.29599E-07  3840   0.970E-03
   1 F= -.16728115E+03 E0= -.16727827E+03  d E =-.577188E-02

As2O5, as DFT relaxed it:
P212121; a 4.629, b 8.478, c 8.659, α 90.0, β 90.0, γ 90.0
As 4a 0.884 0.033 0.716
As 4a 0.878 0.652 0.098
O 4a 0.053 0.504 0.976
O 4a 0.207 0.725 0.752
O 4a 0.899 0.316 0.456
O 4a 0.134 0.607 0.257
O 4a 0.673 0.478 0.167
As has 4 or 6 O at 1.68–1.85 Å.

The relaxation of As2O5 on the coarser k-mesh, printed by the script:
step   energy/eV  volume/Å³  force/(eV/Å)  pressure/GPa  cycles
   1  -264.61641    344.023        0.0732        -1.025       8
   2   -264.6367    339.854        0.0317        -0.042      11

VASP's OSZICAR for As2O5, on the final 5×3×3 k-mesh:
       N       E                     dE             d eps       ncg     rms          rms(c)
DAV:   1    -0.264626109903E+03   -0.26463E+03   -0.55939E+00  4526   0.176E+01    0.230E+00
DAV:   2    -0.264644916219E+03   -0.18806E-01   -0.46061E-01  4824   0.347E+00    0.118E+00
DAV:   3    -0.264641349304E+03    0.35669E-02   -0.58325E-02  5150   0.146E+00    0.396E-01
DAV:   4    -0.264640669723E+03    0.67958E-03   -0.53523E-03  5192   0.626E-01    0.210E-01
DAV:   5    -0.264640515203E+03    0.15452E-03   -0.16629E-03  6344   0.283E-01    0.289E-02
DAV:   6    -0.264640549535E+03   -0.34332E-04   -0.17764E-04  4288   0.102E-01    0.149E-02
DAV:   7    -0.264640570143E+03   -0.20608E-04   -0.29048E-05  3704   0.385E-02    0.744E-03
DAV:   8    -0.264640570000E+03    0.14254E-06   -0.75452E-06  2496   0.214E-02
   1 F= -.26464057E+03 E0= -.26464057E+03  d E =-.616448E-33
